# Phonons of F1-1 in DFT: K2Ca2Ge3F18

Calculated with VASP (r²SCAN+rVV10) and phonopy.

## The displacements

| Run | Atom | Displacement (Å) | Energy above the undisplaced cell (meV) | Restoring force over displacement (eV/Å²) | Electronic steps |
| --- | --- | --- | --- | --- | --- |
| 1 | F 1 | 0.0200 0.0000 −0.0000 | 1.81 | 6.696 | 13 |
| 2 | F 1 | 0.0093 0.0177 −0.0000 | 1.88 | 6.963 | 21 |
| 3 | F 1 | 0.0020 0.0000 0.0199 | 4.06 | 17.728 | 17 |
| 4 | F 3 | 0.0200 0.0000 −0.0000 | 1.93 | 7.396 | 12 |
| 5 | F 3 | 0.0093 0.0177 −0.0000 | 1.78 | 6.511 | 12 |
| 6 | F 3 | 0.0020 0.0000 0.0199 | 2.71 | 10.697 | 5 |
| 7 | F 7 | 0.0200 0.0000 −0.0000 | 2.51 | 9.864 | 5 |
| 8 | F 7 | 0.0093 0.0177 −0.0000 | 1.30 | 3.790 | 13 |
| 9 | F 7 | 0.0020 0.0000 0.0199 | 3.56 | 15.127 | 27 |
| 10 | F 11 | 0.0200 0.0000 −0.0000 | 2.00 | 7.749 | 15 |
| 11 | F 11 | 0.0093 0.0177 −0.0000 | 3.66 | 15.577 | 12 |
| 12 | F 11 | 0.0020 0.0000 0.0199 | 2.55 | 9.223 | 19 |
| 13 | F 17 | 0.0200 0.0000 −0.0000 | 2.26 | 8.641 | 12 |
| 14 | F 17 | 0.0093 0.0177 −0.0000 | 2.25 | 8.571 | 16 |
| 15 | F 17 | 0.0020 0.0000 0.0199 | 3.24 | 13.149 | 15 |
| 16 | F 19 | 0.0200 0.0000 −0.0000 | 2.99 | 12.397 | 11 |
| 17 | F 19 | 0.0093 0.0177 −0.0000 | 4.26 | 18.756 | 12 |
| 18 | F 19 | 0.0020 0.0000 0.0199 | 1.34 | 4.571 | 10 |
| 19 | F 25 | 0.0200 0.0000 −0.0000 | 2.80 | 11.212 | 20 |
| 20 | F 25 | 0.0093 0.0177 −0.0000 | 1.50 | 4.959 | 12 |
| 21 | F 25 | 0.0020 0.0000 0.0199 | 1.87 | 6.575 | 10 |
| 22 | F 49 | 0.0200 0.0000 −0.0000 | 3.40 | 13.819 | 11 |
| 23 | F 49 | 0.0093 0.0177 −0.0000 | 1.47 | 3.870 | 40 |
| 24 | F 49 | 0.0020 0.0000 0.0199 | 1.97 | 7.285 | 10 |
| 25 | F 51 | 0.0200 0.0000 −0.0000 | 2.37 | 8.572 | 12 |
| 26 | F 51 | 0.0093 0.0177 −0.0000 | 4.76 | 21.471 | 12 |
| 27 | F 51 | 0.0020 0.0000 0.0199 | 1.36 | 4.673 | 20 |
| 28 | K 73 | 0.0200 0.0000 −0.0000 | 1.03 | 2.061 | 13 |
| 29 | K 73 | 0.0093 0.0177 −0.0000 | 1.00 | 2.393 | 17 |
| 30 | K 73 | 0.0020 0.0000 0.0199 | 0.95 | 2.229 | 14 |
| 31 | Ca 81 | 0.0200 0.0000 −0.0000 | 2.13 | 8.679 | 15 |
| 32 | Ca 81 | 0.0093 0.0177 −0.0000 | 2.40 | 9.231 | 15 |
| 33 | Ca 81 | 0.0020 0.0000 0.0199 | 2.23 | 8.664 | 13 |
| 34 | Ge 89 | 0.0200 0.0000 −0.0000 | 7.94 | 37.337 | 22 |
| 35 | Ge 89 | 0.0093 0.0177 −0.0000 | 8.50 | 41.155 | 40 |
| 36 | Ge 89 | 0.0020 0.0000 0.0199 | 7.84 | 39.155 | 11 |
| 37 | Ge 97 | 0.0200 0.0000 −0.0000 | 7.96 | 38.022 | 23 |
| 38 | Ge 97 | 0.0093 0.0177 −0.0000 | 8.28 | 39.659 | 26 |
| 39 | Ge 97 | 0.0020 0.0000 0.0199 | 9.18 | 41.952 | 16 |
| 40 | F 1 | −0.0200 0.0000 0.0000 | 1.94 | 6.764 | 5 |
| 41 | F 1 | −0.0093 −0.0177 0.0000 | 1.91 | 6.808 | 23 |
| 42 | F 1 | −0.0020 0.0000 −0.0199 | 4.40 | 19.384 | 12 |
| 43 | F 3 | −0.0200 0.0000 0.0000 | 2.14 | 7.548 | 39 |
| 44 | F 3 | −0.0093 −0.0177 0.0000 | 1.91 | 6.393 | 16 |
| 45 | F 3 | −0.0020 0.0000 −0.0199 | 2.44 | 10.524 | 12 |
| 46 | F 7 | −0.0200 0.0000 0.0000 | 2.65 | 10.277 | 12 |
| 47 | F 7 | −0.0093 −0.0177 0.0000 | 1.26 | 3.708 | 11 |
| 48 | F 7 | −0.0020 0.0000 −0.0199 | 3.82 | 16.534 | 14 |
| 49 | F 11 | −0.0200 0.0000 0.0000 | 2.04 | 7.781 | 16 |
| 50 | F 11 | −0.0093 −0.0177 0.0000 | 3.84 | 16.652 | 12 |
| 51 | F 11 | −0.0020 0.0000 −0.0199 | 2.24 | 9.045 | 12 |
| 52 | F 17 | −0.0200 0.0000 0.0000 | 2.20 | 8.397 | 11 |
| 53 | F 17 | −0.0093 −0.0177 0.0000 | 2.16 | 8.437 | 11 |
| 54 | F 17 | −0.0020 0.0000 −0.0199 | 2.92 | 12.358 | 13 |
| 55 | F 19 | −0.0200 0.0000 0.0000 | 3.05 | 12.733 | 11 |
| 56 | F 19 | −0.0093 −0.0177 0.0000 | 4.55 | 20.167 | 13 |
| 57 | F 19 | −0.0020 0.0000 −0.0199 | 1.59 | 4.736 | 18 |
| 58 | F 25 | −0.0200 0.0000 0.0000 | 2.64 | 10.649 | 14 |
| 59 | F 25 | −0.0093 −0.0177 0.0000 | 1.61 | 5.081 | 21 |
| 60 | F 25 | −0.0020 0.0000 −0.0199 | 1.79 | 6.419 | 11 |
| 61 | F 49 | −0.0200 0.0000 0.0000 | 3.35 | 14.658 | 14 |
| 62 | F 49 | −0.0093 −0.0177 0.0000 | 1.13 | 3.853 | 40 |
| 63 | F 49 | −0.0020 0.0000 −0.0199 | 2.06 | 7.432 | 19 |
| 64 | F 51 | −0.0200 0.0000 0.0000 | 2.08 | 8.421 | 13 |
| 65 | F 51 | −0.0093 −0.0177 0.0000 | 4.43 | 19.288 | 15 |
| 66 | F 51 | −0.0020 0.0000 −0.0199 | 1.56 | 4.689 | 16 |
| 67 | K 73 | −0.0200 0.0000 0.0000 | 0.94 | 2.058 | 11 |
| 68 | K 73 | −0.0093 −0.0177 0.0000 | 1.04 | 2.444 | 13 |
| 69 | K 73 | −0.0020 0.0000 −0.0199 | 1.06 | 2.203 | 14 |
| 70 | Ca 81 | −0.0200 0.0000 0.0000 | 2.27 | 8.750 | 13 |
| 71 | Ca 81 | −0.0093 −0.0177 0.0000 | 2.40 | 9.298 | 25 |
| 72 | Ca 81 | −0.0020 0.0000 −0.0199 | 2.28 | 8.625 | 12 |
| 73 | Ge 89 | −0.0200 0.0000 0.0000 | 7.52 | 35.470 | 11 |
| 74 | Ge 89 | −0.0093 −0.0177 0.0000 | 8.67 | 40.647 | 40 |
| 75 | Ge 89 | −0.0020 0.0000 −0.0199 | 8.17 | 36.365 | 14 |
| 76 | Ge 97 | −0.0200 0.0000 0.0000 | 7.94 | 38.026 | 22 |
| 77 | Ge 97 | −0.0093 −0.0177 0.0000 | 8.37 | 39.657 | 15 |
| 78 | Ge 97 | −0.0020 0.0000 −0.0199 | 9.11 | 41.936 | 11 |

## The run that the report quotes

```
DAV:  10    -0.844858265699E+03    0.42333E-03   -0.23357E-03  1472   0.752E-01    0.166E+00
DAV:  11    -0.844858199329E+03    0.66371E-04   -0.81233E-04  1632   0.472E-01    0.104E+00
DAV:  12    -0.844858215288E+03   -0.15960E-04   -0.13297E-04  1488   0.483E-02    0.108E+00
DAV:  13    -0.844858214295E+03    0.99292E-06   -0.41676E-05  1152   0.120E-01    0.912E-01
DAV:  14    -0.844858319351E+03   -0.10506E-03   -0.41925E-04  1456   0.396E-01    0.352E-01
DAV:  15    -0.844858364753E+03   -0.45403E-04   -0.11003E-04  1648   0.688E-02    0.293E-01
DAV:  16    -0.844858363908E+03    0.84554E-06   -0.27396E-05  1048   0.264E-02
   1 F= -.84485836E+03 E0= -.84485836E+03  d E =-.123425E-23
```

```
  FREE ENERGIE OF THE ION-ELECTRON SYSTEM (eV)
  ---------------------------------------------------
  free  energy   TOTEN  =      -844.85836391 eV

  energy  without entropy=     -844.85836391  energy(sigma->0) =     -844.85836391
 POSITION                                       TOTAL-FORCE (eV/Angst)
 -----------------------------------------------------------------------------------
     10.40159      8.76666      1.57561        -0.000552      0.001993     -0.004713
      5.56990      8.76666      1.57843        -0.000985      0.002066     -0.005381
      5.18586      7.38676      3.85268         0.002648      0.004820     -0.002303
     10.01754      7.38676      3.84986        -0.001881      0.008127     -0.002834
      5.68759      0.44207     13.99575        -0.001668     -0.002340     -0.004038
     10.51928      0.44207     13.99293        -0.001902     -0.002822     -0.003793
      3.15701      0.13785     12.15911        -0.002891      0.002134     -0.002447
      7.98869      0.13785     12.15629        -0.003036      0.000202     -0.001552
     12.13807      4.16229      6.20161         0.081131      0.062179      0.236125
      7.30638      4.16229      6.20443         0.002930     -0.000783      0.008229
      4.45668      5.24753      1.88622         0.001411      0.000546     -0.007522
      9.28837      5.24753      1.88340        -0.000530      0.000005     -0.005540
     11.31338      4.74222     11.20358         0.005222     -0.000544     -0.009135
      6.48169      4.74222     11.20640        -0.005803     -0.001979     -0.005724
      3.95111      5.04644      9.36975         0.099080      0.069668      0.266361
      8.78279      5.04644      9.36693         0.003989     -0.003490      0.008766
      2.64284      3.52494      1.58098        -0.000789     -0.000742     -0.007582
      7.47453      3.52494      1.57816         0.000301     -0.000037     -0.003718
      3.27740      1.83675     10.25645         0.003596      0.010121      0.003916
      8.10909      1.83675     10.25363        -0.001386     -0.000754      0.007478
      5.40174      8.12931      6.20470         0.000264      0.002541      0.004482
     10.23343      8.12931      6.20188        -0.003107      0.003185      0.003988
     11.19298      6.44112     13.10623         0.005492     -0.002251     -0.009451
      6.36129      6.44112     13.10905         0.001334      0.000055     -0.007585
     12.16055      5.27449      3.47496         0.002984     -0.001183     -0.012873
      7.32886      5.27449      3.47779         0.003045     -0.002466     -0.005367
      4.77580      4.46651      4.36778         0.001963     -0.000912     -0.010754
      9.60749      4.46651      4.36496        -0.008778     -0.002503     -0.007555
      3.92862      3.93425     12.09640        -0.000950      0.002161     -0.007957
      8.76031      3.93425     12.09357        -0.001331      0.001195     -0.000093
     11.63249      3.96120     13.68514         0.002385      0.003391     -0.004934
      6.80080      3.96120     13.68796         0.000534      0.002667     -0.002605
     10.37910      0.67012      4.30225        -0.000722     -0.002437      0.002722
      5.54741      0.67012      4.30507         0.000346     -0.002618      0.003348
     12.93217      9.07088      3.41225         0.000557      0.002463     -0.003512
      8.10048      9.07088      3.41507         0.001766     -0.000479     -0.001286
     12.50127      8.56557      9.67190         0.000690     -0.000226      0.000589
      7.66958      8.56557      9.67472        -0.001283      0.004003      0.001841
      5.71007      8.53862     11.26911        -0.000678      0.001546     -0.003479
     10.54176      8.53862     11.26629         0.001312      0.003338     -0.003425
      3.58790      0.64317      5.89946         0.000914     -0.002730      0.003554
      8.41959      0.64317      5.89664        -0.001234      0.001861      0.004324
     10.68743      1.07943      9.36666         0.003655      0.002504      0.003633
      5.85574      1.07943      9.36948         0.001228      0.002726      0.004667
      2.85873      2.78239      3.93300         0.000661      0.000003     -0.010188
      7.69042      2.78239      3.93018        -0.000958      0.002710     -0.001417
     13.44633      5.68380     13.99038        -0.002936     -0.002055     -0.007741
      8.61464      5.68380     13.99320        -0.001903     -0.001598     -0.003801
     12.65800      8.41786     14.75280        -0.005805     -0.006445      0.001481
      7.82631      8.41786     14.75562        -0.006655     -0.005842      0.002169
     15.19905      7.64743     15.48047        -0.004927      0.006108      0.002473
     10.36736      7.64743     15.48329        -0.005102      0.005433      0.002543
      0.89012      1.56130      0.09089         0.003923     -0.006533     -0.009700
      5.72181      1.56130      0.08807         0.004662     -0.006305     -0.009541
      3.43117      0.79087      0.81856         0.009361      0.003640     -0.009777
      8.26286      0.79087      0.81574         0.009417      0.003880     -0.009695
      4.10302      3.04306      7.87939         0.021781     -0.011016      0.050575
      8.93471      3.04306      7.87657         0.006496      0.005557      0.003119
     11.47576      3.81349      8.60424        -0.057298     -0.043096      0.079422
      6.64407      3.81349      8.60706        -0.004674     -0.008171      0.006847
      4.61341      5.39524      6.96712        -0.066904     -0.030057      0.090865
      9.44510      5.39524      6.96430        -0.016009      0.003262      0.016841
     11.98615      6.16567      7.69197         0.015951     -0.027611      0.062542
      7.15447      6.16567      7.69479        -0.002589     -0.006687      0.014572
     12.81177      7.37199      5.31491         0.005730      0.011231     -0.008071
      7.98009      7.37199      5.31773         0.002136      0.002047     -0.005006
     13.23044      6.42635     11.63836         0.000659     -0.008405     -0.009681
      8.39875      6.42635     11.64118        -0.000866     -0.005472     -0.000756
      4.89619      2.76762      2.46513         0.001407     -0.005188      0.000557
      9.72788      2.76762      2.46231        -0.003007     -0.002624      0.002491
     10.90332      1.82198     11.71868        -0.000198     -0.001120     -0.000574
      6.07163      1.82198     11.72150        -0.004501      0.001101     -0.001628
      5.07688      7.46396      8.89986         0.006583      0.012696     -0.011425
      9.90857      7.46396      8.89704        -0.001221      0.001746     -0.006534
     11.52736      6.34915      1.10572         0.000360     -0.003110      0.007891
      6.69567      6.34915      1.10854        -0.000618     -0.002602      0.006374
     11.01229      1.74478      6.67150         0.006817      0.010146     -0.013279
      6.18061      1.74478      6.67432        -0.001134     -0.000752     -0.008565
      4.56181      2.85959     14.46564         0.000338      0.000049      0.005995
      9.39350      2.85959     14.46282        -0.000727      0.000607      0.004458
      5.07895      3.20587     10.20397         0.037368     -0.039394      0.022873
      9.91064      3.20587     10.20115        -0.018751     -0.005632      0.005250
      1.86605      1.39850      2.41547         0.002158      0.003588      0.011364
      6.69774      1.39850      2.41265        -0.000448      0.000443      0.008246
     14.22312      7.81023     13.15589         0.001590      0.006586      0.009927
      9.39143      7.81023     13.15871        -0.001353      0.003287      0.006837
     11.01022      6.00287      5.36739         0.037089     -0.042523      0.020285
      6.17853      6.00287      5.37021        -0.018319     -0.009304      0.003095
     12.35470      5.16383     12.59681        -0.007689      0.016698      0.053740
      7.52301      5.16383     12.59963         0.003061      0.015662      0.034590
     13.97349      8.64928      4.80548        -0.000675     -0.018772      0.018971
      9.14180      8.64928      4.80831         0.005110     -0.009911      0.016329
      2.11568      0.55946     10.76588        -0.007877     -0.003962     -0.015626
      6.94737      0.55946     10.76305        -0.002468      0.004489     -0.018852
      3.73447      4.04491      2.97455        -0.003002     -0.008310      0.012062
      8.56616      4.04491      2.97173         0.007119     -0.009782     -0.006976
      3.21493      4.60437      7.80840        -0.136860      0.034033     -0.829427
      8.04459      4.60437      7.78568         0.006535      0.010063     -0.033567
      0.00000      0.00000      0.00000         0.000254      0.001127      0.015201
      4.83169      0.00000     -0.00282        -0.000367      0.001891      0.014979
 -----------------------------------------------------------------------------------
    total drift:                                0.003740      0.010956     -0.025679
```

## Frequencies at the wave vectors that the supercell holds, in THz

(0.500, 0.500, 0.000): 1.47 1.47 1.57 1.57 1.71 1.71 2.01 2.01 2.14 2.14 2.56 2.56 2.65 2.65 2.67 2.67 2.83 2.83 2.87 2.87 3.06 3.06 3.17 3.17 3.24 3.24 3.53 3.53 3.64 3.64 3.75 3.75 3.81 3.81 3.83 3.83 4.10 4.10 4.31 4.31 4.41 4.41 4.61 4.61 4.70 4.70 4.97 4.97 5.58 5.58 5.64 5.64 5.99 5.99 6.08 6.08 6.18 6.18 6.42 6.42 6.48 6.48 6.74 6.74 6.78 6.78 6.90 6.90 7.36 7.36 7.50 7.50 7.67 7.67 8.23 8.23 8.43 8.43 8.83 8.83 8.93 8.93 9.28 9.28 9.58 9.58 9.59 9.59 9.80 9.80 9.91 9.91 10.21 10.21 10.39 10.39 10.70 10.70 10.83 10.83 10.89 10.89 11.18 11.18 11.19 11.19 11.29 11.29 11.63 11.63 11.83 11.83 11.97 11.97 14.07 14.07 14.10 14.10 14.89 14.89 15.06 15.06 15.16 15.16 15.67 15.67 17.70 17.70 17.94 17.94 18.04 18.04 18.19 18.19 18.25 18.25 18.45 18.45 18.85 18.85 18.85 18.85 19.01 19.01 19.24 19.24 19.64 19.64 19.90 19.90
